# A search for the first reaction for S514: SrCuHg3Au2I12

Its self-consistent runs, the preliminary ones and those for corrections included. Energies and band edges depend on the cutoff and k-points, and different programs and functionals share no zero
| Program | Functional | Cutoff (eV) | Cell | Å³/atom | k-points | Energy (eV) | Pressure (GPa) | Largest force (eV/Å) |
| --- | --- | --- | --- | --- | --- | --- | --- | --- |
| VASP | r2scan+rvv10 (spin) | 500 | Au8I24 | 41.579 | 4 | −980.56794 |  | 0.1310 |
| VASP | r2scan+rvv10 | 600 | Au8I24 | 37.259 | 4 | −981.29786 | 0.022 | 0.0123 |
| VASP | r2scan+rvv10 | 600 | Au8I24 | 37.324 | 5 | −981.30516 | 0.012 | 0.0045 |
| VASP | r2scan+rvv10 | 600 | Au8I24 | 37.324 | 16 | −981.28578 | −0.012 | 0.0216 |
| VASP | r2scan+rvv10 | 600 | Au8I24 | 37.324 | 11 | −981.28675 | 0.067 | 0.0208 |
| VASP | r2scan+rvv10 (spin) | 500 | Au4I4 | 33.309 | 6 | −295.33720 |  | 0.1507 |
| VASP | r2scan+rvv10 | 600 | Au4I4 | 32.507 | 6 | −295.34032 | 0.026 | 0.0066 |
| VASP | r2scan+rvv10 | 600 | Au4I4 | 32.507 | 18 | −295.38504 | −0.119 | 0.0172 |
| VASP | r2scan+rvv10 (spin) | 500 | Cu3I4 | 29.843 | 4 | −130.52429 |  | 0.0013 |
| VASP | r2scan+rvv10 | 600 | Cu3I4 | 29.058 | 8 | −130.57113 | −0.020 | 0.0065 |
| VASP | r2scan+rvv10 (spin) | 500 | Cu3I4 | 29.058 | 10 | −130.52434 |  | 0.0029 |
| VASP | r2scan+rvv10 | 500 | Cu3I4 | 29.058 | 10 | −130.52428 |  | 0.0025 |
| VASP | r2scan+rvv10 (spin) | 500 | Cu3I4 | 29.058 | 18 | −130.52384 |  | 0.0033 |
| VASP | r2scan+rvv10 (spin) | 500 | Cu6I8 | 29.058 | 13 | −261.07778 |  | 0.0092 |
| VASP | r2scan+rvv10 | 500 | Cu3I4 | 29.058 | 14 | −130.53471 |  | 0.0089 |
| VASP | r2scan+rvv10 | 600 | Cu3I4 | 29.058 | 19 | −130.52754 | 0.071 | 0.0033 |
| VASP | r2scan+rvv10 (spin) | 500 | Hg2I4 | 42.155 | 9 | −196.68224 |  | 0.0675 |
| VASP | r2scan+rvv10 | 600 | Hg2I4 | 40.215 | 7 | −196.70059 | 0.029 | 0.0089 |
| VASP | r2scan+rvv10 | 600 | Hg2I4 | 40.231 | 7 | −196.70063 | 0.001 | 0.0014 |
| VASP | r2scan+rvv10 | 600 | Hg2I4 | 40.231 | 26 | −196.73687 | −0.087 | 0.0207 |
| VASP | r2scan+rvv10 (spin) | 500 | Sr4I8 | 43.413 | 6 | −296.23889 |  | 0.0494 |
| VASP | r2scan+rvv10 | 600 | Sr4I8 | 42.576 | 5 | −296.23438 | −0.005 | 0.0043 |
| VASP | r2scan+rvv10 | 600 | Sr4I8 | 42.576 | 15 | −296.26948 | −0.051 | 0.0083 |
| VASP | r2scan+rvv10 | 600 | O1H2 | 650.000 | 1 | −15.06425 | −0.002 | 0.0013 |
| VASP | r2scan+rvv10 | 600 | O1H2 | 650.000 | 1 | −15.06427 | −0.002 | 0.0012 |
| VASP | r2scan+rvv10 (spin) | 500 | H24O12 | 7.553 | 6 | −189.25167 |  | 0.1471 |
| VASP | r2scan+rvv10 | 600 | H24O12 | 7.623 | 6 | −189.36404 | 0.038 | 0.0118 |
| VASP | r2scan+rvv10 | 600 | H24O12 | 7.623 | 16 | −189.36341 | −0.243 | 0.0126 |
| VASP | r2scan+rvv10 (spin) | 500 | H24O12 | 7.799 | 6 | −189.14530 |  | 0.1302 |
| VASP | r2scan+rvv10 | 600 | H24O12 | 7.701 | 6 | −189.29033 | 0.054 | 0.0072 |
| VASP | r2scan+rvv10 | 600 | H24O12 | 7.701 | 18 | −189.29000 | −0.189 | 0.0077 |
| VASP | r2scan+rvv10 (spin) | 500 | H8O4 | 6.227 | 12 | −63.04217 |  | 0.1829 |
| VASP | r2scan+rvv10 | 600 | H8O4 | 6.065 | 12 | −63.09342 | 0.128 | 0.0228 |
| VASP | r2scan+rvv10 | 600 | H8O4 | 6.065 | 40 | −63.09322 | −0.156 | 0.0229 |
| VASP | r2scan+rvv10 (spin) | 500 | Sr4H8I8O4 | 23.105 | 6 | −360.59063 |  | 0.1498 |
| VASP | r2scan+rvv10 | 600 | Sr4H8I8O4 | 22.403 | 4 | −360.69102 | 0.018 | 0.0286 |
| VASP | r2scan+rvv10 | 600 | Sr4H8I8O4 | 22.403 | 15 | −360.70180 | −0.013 | 0.0283 |
| VASP | r2scan+rvv10 (spin) | 500 | I8Au2Cu2 | 35.239 | 9 | −315.86611 |  | 0.0655 |
| VASP | r2scan+rvv10 | 600 | I8Au2Cu2 | 33.011 | 12 | −315.95319 | −0.040 | 0.0048 |
| VASP | r2scan+rvv10 | 600 | I8Au2Cu2 | 32.942 | 9 | −315.98840 | 0.002 | 0.0037 |
| VASP | r2scan+rvv10 | 600 | I8Au2Cu2 | 32.942 | 29 | −315.98105 | −0.071 | 0.0109 |
| VASP | r2scan+rvv10 (spin) | 500 | I8Au2Cu2 | 32.942 | 14 | −315.96521 |  | 0.0084 |
| VASP | r2scan+rvv10 | 500 | I8Au2Cu2 | 32.942 | 14 | −315.96520 |  | 0.0078 |
| VASP | r2scan+rvv10 (spin) | 500 | I8Au2Cu2 | 32.942 | 14 | −315.96521 |  | 0.0079 |
| VASP | r2scan+rvv10 (spin) | 500 | I16Au4Cu4 | 32.942 | 14 | −631.93056 |  | 0.0100 |
| VASP | r2scan+rvv10 | 500 | I8Au2Cu2 | 32.942 | 17 | −315.96548 |  | 0.0123 |
| VASP | r2scan+rvv10 | 600 | I8Au2Cu2 | 32.942 | 36 | −315.98119 | −0.028 | 0.0113 |
| VASP | r2scan+rvv10 (spin) | 500 | Cu2Hg1I4 | 33.114 | 6 | −168.84846 |  | 0.0066 |
| VASP | r2scan+rvv10 | 600 | Cu2Hg1I4 | 32.148 | 6 | −168.87417 | 0.019 | 0.0017 |
| VASP | r2scan+rvv10 | 600 | Cu2Hg1I4 | 32.148 | 21 | −168.88227 | 0.003 | 0.0063 |
| VASP | r2scan+rvv10 | 600 | Cu2Hg1I4 | 32.148 | 18 | −168.88302 | 0.007 | 0.0069 |
| VASP | r2scan+rvv10 (spin) | 500 | Cu1I2 | 33.893 | 21 | −59.61699 |  | 0.0734 |
| VASP | r2scan+rvv10 (spin) | 600 | Cu1I2 | 31.165 | 31 | −59.65870 | −0.013 | 0.0026 |
| VASP | r2scan+rvv10 (spin) | 600 | Cu1I2 | 31.044 | 31 | −59.65868 | 0.033 | 0.0037 |
| VASP | r2scan+rvv10 (spin) | 500 | Cu1I2 | 31.165 | 46 | −59.66244 |  | 0.0100 |
| VASP | r2scan+rvv10 | 500 | Cu1I2 | 31.165 | 46 | −59.66244 |  | 0.0104 |
| VASP | r2scan+rvv10 (spin) | 500 | Cu2I4 | 31.165 | 37 | −119.32678 |  | 0.0097 |
| VASP | r2scan+rvv10 (spin) | 500 | Cu2I4 | 31.165 | 28 | −119.32327 |  | 0.0094 |
| VASP | r2scan+rvv10 | 600 | Cu1I2 | 31.165 | 314 | −59.65848 | −0.044 | 0.0084 |
